# Local structure and the atoms' vibrations: Cs15Na3Nb2V2AsPO24, polymorph S599

The nominal charges in Cs15Na3Nb2V2AsPO24 are Cs +1, Na +1, Nb +5, V +5, As +5, P +5 and O -2.

Local structure and the atoms' vibrations of polymorph S599: near contacts, from the learned potential's harmonic phonons
| Pair | Contacts in the primitive cell | Mean length (Å) | Static variance (Å²) | Thermal σ² at 20 K (Å²) | At 300 K | Range of lengths (Å) | Range of σ² at 300 K |
| --- | --- | --- | --- | --- | --- | --- | --- |
| Na–O | 13 | 2.350 | 0.0161 | 0.0073 | 0.0233 | 2.234 to 2.607 | 0.0091 to 0.0754 |
| P–O | 4 | 1.551 | 0.0000 | 0.0016 | 0.0017 | 1.548 to 1.557 | 0.0017 to 0.0017 |
| V–O | 8 | 1.723 | 0.0001 | 0.0017 | 0.0019 | 1.708 to 1.737 | 0.0018 to 0.0019 |
| As–O | 4 | 1.694 | 0.0000 | 0.0016 | 0.0017 | 1.691 to 1.697 | 0.0017 to 0.0017 |
| Nb–O | 8 | 1.849 | 0.0001 | 0.0016 | 0.0018 | 1.832 to 1.862 | 0.0017 to 0.0018 |
| Cs–O | 113 | 3.218 | 0.0510 | 0.0083 | 0.0422 | 2.805 to 3.715 | 0.0114 to 0.0899 |
| Cs–Na | 12 | 3.446 | 0.0247 | 0.0060 | 0.0264 | 3.232 to 3.744 | 0.0170 to 0.0392 |

The atoms' vibrations in S599, where β is the reduced partition function ratio for a nominal isotope one unit heavier than the element's mean mass
| Element | Kinetic energy at 300 K (meV) | Mean force constant (N/m) | 1000 ln β per mass unit at 300 K | At 600 K |
| --- | --- | --- | --- | --- |
| O | 53.19 | 218 | 32.79 | 9.28 |
| Na | 41.98 | 60 | 5.16 | 1.31 |
| P | 69.41 | 977 | 37.06 | 11.11 |
| V | 55.12 | 792 | 12.17 | 3.46 |
| As | 50.34 | 811 | 5.89 | 1.66 |
| Nb | 47.78 | 772 | 3.71 | 1.03 |
| Cs | 39.18 | 43 | 0.12 | 0.03 |

Limits and warnings
The motion is harmonic, so the peaks are symmetric. These values have no error bar of their own.
In S599 61% of the rms force at 600 K isn't harmonic, so its values at that temperature and above are rough.
For Na in S599 47% of the rms force isn't harmonic at 300 K, so that element's motion is rough from there.
No separate long-range electric term is added to the phonons, so the splitting of longitudinal from transverse optical modes is missing at Γ and rough near it.
The Cs–O shell has no clear end, as the next distance after 3.715 Å is 3.779 Å.
The list of Cs–Na contacts stops at a gap after 3.744 Å. The next, at 4.041 Å, is still a close one, so the count doesn't give the coordination number.

Wall time and hardware
The phonons, the pair distributions and the neutron spectra together, in the learned potential, for S599 (48 atoms in the cell): 67 s on one H100 and 20 CPU cores, both shared with up to five other calculations.
